# A search for the first reaction for F2-1: K2Na5Li19Cu4Ag2Cl32

Its self-consistent runs, the preliminary ones and those for corrections included. Energies and band edges depend on the cutoff and k-points, and different programs and functionals share no zero
| Program | Functional | Cutoff (eV) | Cell | Å³/atom | k-points | Energy (eV) | Pressure (GPa) | Largest force (eV/Å) |
| --- | --- | --- | --- | --- | --- | --- | --- | --- |
| VASP | r2scan+rvv10 (spin) | 500 | Ag1Cl1 | 21.444 | 10 | −25.80402 |  | 0.0000 |
| VASP | r2scan+rvv10 | 600 | Ag1Cl1 | 20.829 | 8 | −25.82017 | 0.023 | 0.0000 |
| VASP | r2scan+rvv10 | 600 | Ag1Cl1 | 20.829 | 29 | −25.83056 | 0.046 | 0.0000 |
| VASP | r2scan+rvv10 (spin) | 500 | Cl4Cu3 | 20.841 | 8 | −59.62369 |  | 0.0148 |
| VASP | r2scan+rvv10 | 600 | Cl4Cu3 | 20.216 | 12 | −59.58396 | 0.021 | 0.0034 |
| VASP | r2scan+rvv10 (spin) | 500 | Cl4Cu3 | 20.216 | 18 | −59.60940 |  | 0.0207 |
| VASP | r2scan+rvv10 | 500 | Cl4Cu3 | 20.216 | 18 | −59.59872 |  | 0.0183 |
| VASP | r2scan+rvv10 (spin) | 500 | Cl4Cu3 | 20.216 | 18 | −59.60940 |  | 0.0211 |
| VASP | r2scan+rvv10 (spin) | 500 | Cl4Cu3 | 20.216 | 21 | −59.60941 |  | 0.0204 |
| VASP | r2scan+rvv10 (spin) | 600 | Cl4Cu3 | 20.216 | 48 | −59.61349 | 0.201 | 0.0224 |
| VASP | r2scan+rvv10 (spin) | 500 | Li1Cl1 | 16.998 | 10 | −14.03082 |  | 0.0000 |
| VASP | r2scan+rvv10 | 600 | Li1Cl1 | 16.451 | 10 | −14.03993 | −0.006 | 0.0000 |
| VASP | r2scan+rvv10 | 600 | Li1Cl1 | 16.451 | 35 | −14.04104 | 0.012 | 0.0000 |
| VASP | r2scan+rvv10 (spin) | 500 | Na1Cl1 | 21.943 | 10 | −13.30872 |  | 0.0000 |
| VASP | r2scan+rvv10 | 600 | Na1Cl1 | 21.407 | 8 | −13.31157 | 0.001 | 0.0000 |
| VASP | r2scan+rvv10 | 600 | Na1Cl1 | 21.407 | 22 | −13.31332 | 0.087 | 0.0000 |
| VASP | r2scan+rvv10 (spin) | 500 | K4Cu4Cl10 | 24.650 | 6 | −157.99734 |  | 0.1032 |
| VASP | r2scan+rvv10 (spin) | 600 | K4Cu4Cl10 | 24.301 | 9 | −158.03093 | −0.010 | 0.0080 |
| VASP | r2scan+rvv10 | 500 | K4Cu4Cl10 | 24.301 | 13 | −157.82145 |  | 0.0720 |
| VASP | r2scan+rvv10 (spin) | 500 | K4Cu4Cl10 | 24.301 | 13 | −158.04091 |  | 0.0328 |
| VASP | r2scan+rvv10 (spin) | 500 | K4Cu4Cl10 | 24.301 | 18 | −157.96688 |  | 0.1126 |
| VASP | r2scan+rvv10 (spin) | 500 | K4Cu4Cl10 | 24.301 | 13 | −158.04092 |  | 0.0327 |
| VASP | r2scan+rvv10 (spin) | 600 | K4Cu4Cl10 | 24.301 | 32 | −158.05545 | −0.002 | 0.0228 |
| VASP | r2scan+rvv10 | 600 | N1H3 | 487.500 | 1 | −20.19734 | −0.005 | 0.0042 |
| VASP | r2scan+rvv10 (spin) | 500 | H12N4 | 7.914 | 8 | −82.50638 |  | 0.1259 |
| VASP | r2scan+rvv10 | 600 | H12N4 | 7.282 | 6 | −82.60072 | −0.082 | 0.0177 |
| VASP | r2scan+rvv10 | 600 | H12N4 | 7.282 | 22 | −82.60153 | −0.387 | 0.0177 |
| VASP | r2scan+rvv10 (spin) | 500 | H12N4 | 9.545 | 6 | −82.32498 |  | 0.1513 |
| VASP | r2scan+rvv10 | 600 | H12N4 | 7.247 | 4 | −82.60042 | −0.062 | 0.0246 |
| VASP | r2scan+rvv10 | 600 | H12N4 | 7.211 | 6 | −82.60067 | −0.013 | 0.0100 |
| VASP | r2scan+rvv10 | 600 | H12N4 | 7.211 | 22 | −82.60118 | −0.214 | 0.0098 |
| VASP | r2scan+rvv10 (spin) | 500 | H12N4 | 7.139 | 16 | −82.50115 |  | 0.1268 |
| VASP | r2scan+rvv10 | 600 | H12N4 | 6.924 | 10 | −82.57303 | −0.030 | 0.0196 |
| VASP | r2scan+rvv10 | 600 | H12N4 | 6.924 | 48 | −82.57322 | −0.315 | 0.0191 |
| VASP | r2scan+rvv10 (spin) | 500 | K8Cu4Cl12 | 25.786 | 8 | −217.74290 |  | 0.0494 |
| VASP | r2scan+rvv10 | 600 | K8Cu4Cl12 | 24.900 | 4 | −217.84423 | 0.028 | 0.0092 |
| VASP | r2scan+rvv10 | 600 | K8Cu4Cl12 | 24.900 | 15 | −217.84632 | 0.009 | 0.0081 |
| VASP | r2scan+rvv10 (spin) | 500 | H4N1Cl1 | 9.209 | 10 | −32.53199 |  | 0.1238 |
| VASP | r2scan+rvv10 | 600 | H4N1Cl1 | 9.115 | 8 | −32.55501 | 0.042 | 0.0016 |
| VASP | r2scan+rvv10 | 600 | H4N1Cl1 | 9.115 | 28 | −32.55534 | −0.165 | 0.0026 |
| VASP | r2scan+rvv10 (spin) | 500 | Na3Ag1Cl4 | 21.967 | 8 | −65.69444 |  | 0.0060 |
| VASP | r2scan+rvv10 | 600 | Na3Ag1Cl4 | 21.201 | 5 | −65.72911 | 0.034 | 0.0009 |
| VASP | r2scan+rvv10 | 600 | Na3Ag1Cl4 | 21.201 | 20 | −65.74154 | 0.104 | 0.0002 |
| VASP | r2scan+rvv10 (spin) | 500 | K6Cu6Cl16 | 24.598 | 4 | −243.80130 |  | 0.1666 |
| VASP | r2scan+rvv10 | 600 | K6Cu6Cl16 | 23.739 | 4 | −243.90705 | 0.054 | 0.0096 |
| VASP | r2scan+rvv10 | 600 | K6Cu6Cl16 | 23.739 | 24 | −243.88337 | 0.044 | 0.0241 |
| VASP | r2scan+rvv10 | 600 | K6Cu6Cl16 | 23.739 | 12 | −243.88260 | 0.037 | 0.0243 |
| VASP | r2scan+rvv10 (spin) | 500 | K8Ag4Cl12 | 28.015 | 5 | −250.57043 |  | 0.0356 |
| VASP | r2scan+rvv10 | 600 | K8Ag4Cl12 | 26.895 | 4 | −250.77039 | −0.027 | 0.0090 |
| VASP | r2scan+rvv10 | 600 | K8Ag4Cl12 | 26.895 | 14 | −250.77279 | 0.023 | 0.0085 |
| VASP | r2scan+rvv10 (spin) | 500 | Na4Ag1Cl5 | 21.953 | 9 | −78.99298 |  | 0.0196 |
| VASP | r2scan+rvv10 | 600 | Na4Ag1Cl5 | 21.235 | 6 | −79.04038 | 0.027 | 0.0055 |
| VASP | r2scan+rvv10 | 600 | Na4Ag1Cl5 | 21.235 | 24 | −79.04190 | 0.128 | 0.0052 |
| VASP | r2scan+rvv10 (spin) | 500 | K4Cu4Cl12 | 24.316 | 7 | −171.76968 |  | 0.3450 |
| VASP | r2scan+rvv10 (spin) | 600 | K4Cu4Cl12 | 23.138 | 7 | −171.91980 | −0.023 | 0.0040 |
| VASP | r2scan+rvv10 | 500 | K4Cu4Cl12 | 23.138 | 7 | −170.80355 |  | 0.4245 |
| VASP | r2scan+rvv10 (spin) | 500 | K4Cu4Cl12 | 23.138 | 7 | −171.91446 |  | 0.0080 |
| VASP | r2scan+rvv10 (spin) | 500 | K4Cu4Cl12 | 23.138 | 7 | −171.92660 |  | 0.0824 |
| VASP | r2scan+rvv10 (spin) | 500 | K4Cu4Cl12 | 23.138 | 7 | −171.91897 |  | 0.0111 |
| VASP | r2scan+rvv10 (spin) | 500 | K8Cu8Cl24 | 23.138 | 4 | −343.83677 |  | 0.0836 |
| VASP | r2scan+rvv10 (spin) | 500 | K4Cu4Cl12 | 23.138 | 7 | −171.91437 |  | 0.0075 |
| VASP | r2scan+rvv10 (spin) | 600 | K4Cu4Cl12 | 23.138 | 20 | −171.93197 | 0.032 | 0.0871 |
